# The removal of an element for S3: AlAsXeO5

Its self-consistent runs, the preliminary ones and those for corrections included. Energies and band edges depend on the cutoff and k-points, and different programs and functionals share no zero
| Program | Functional | Cutoff (eV) | Cell | Å³/atom | k-points | Energy (eV) | Pressure (GPa) | Largest force (eV/Å) |
| --- | --- | --- | --- | --- | --- | --- | --- | --- |
| VASP | r2scan+rvv10 (spin) | 500 | Al2As2O10 | 23.632 | 4 | −125.35349 |  | 0.1037 |
| VASP | r2scan+rvv10 (spin) | 600 | Al2As2O10 | 14.053 | 4 | −125.56105 | 0.002 | 0.0919 |
| VASP | r2scan+rvv10 (spin) | 600 | Al2As2O10 | 14.053 | 5 | −125.56195 | −0.026 | 0.0062 |
| VASP | r2scan+rvv10 | 500 | Al2As2O10 | 14.053 | 5 | −123.99560 |  | 0.5245 |
| VASP | r2scan+rvv10 (spin) | 500 | Al2As2O10 | 14.053 | 5 | −125.56794 |  | 0.0951 |
| VASP | r2scan+rvv10 (spin) | 500 | Al4As4O20 | 14.053 | 7 | −251.12204 |  | 0.0938 |
| VASP | r2scan+rvv10 (spin) | 500 | Al2As2O10 | 14.053 | 8 | −125.57197 |  | 0.0944 |
| VASP | r2scan+rvv10 (spin) | 500 | Al4As4O20 | 14.053 | 4 | −251.14189 |  | 0.0890 |
| VASP | r2scan+rvv10 (spin) | 500 | Al4As4O20 | 14.053 | 8 | −251.12111 |  | 0.0960 |
| VASP | r2scan+rvv10 (spin) | 500 | Al2As2O10 | 14.053 | 7 | −125.57091 |  | 0.0942 |
| VASP | r2scan+rvv10 (spin) | 500 | Al4As4O20 | 14.053 | 8 | −247.97768 |  | 0.5273 |
| VASP | r2scan+rvv10 (spin) | 600 | Al2As2O10 | 14.055 | 16 | −125.56185 | −0.044 | 0.0023 |
| VASP | r2scan+rvv10 (spin) | 600 | Al2As2O10 | 14.057 | 20 | −125.56181 | −0.050 | 0.0020 |
| VASP | r2scan+rvv10 (spin) | 600 | Al4As4O20 | 14.046 | 10 | −251.12448 | −0.008 | 0.0033 |
| VASP | r2scan+rvv10 (spin) | 500 | Al2As2O10 | 23.571 | 8 | −125.34451 |  | 0.1659 |
| VASP | r2scan+rvv10 (spin) | 500 | Al4As4O20 | 23.571 | 21 | −250.67367 |  | 0.1657 |
| VASP | r2scan+rvv10 (spin) | 500 | Al2As2O10 | 23.571 | 20 | −125.34947 |  | 0.1670 |
| VASP | r2scan+rvv10 (spin) | 500 | O8 | 12.975 | 12 | −45.84282 |  | 0.6843 |
| VASP | r2scan+rvv10 (spin) | 600 | O8 | 16.455 | 12 | −46.56322 | 0.073 | 0.0369 |
| VASP | r2scan+rvv10 (spin) | 600 | O8 | 16.382 | 9 | −46.56355 | 0.006 | 0.0039 |
| VASP | r2scan+rvv10 | 500 | O8 | 16.382 | 9 | −40.87446 |  | 0.2180 |
| VASP | r2scan+rvv10 (spin) | 500 | O8 | 16.382 | 9 | −46.54379 |  | 0.1064 |
| VASP | r2scan+rvv10 (spin) | 500 | O8 | 16.382 | 9 | −46.54180 |  | 0.0977 |
| VASP | r2scan+rvv10 (spin) | 500 | O16 | 16.382 | 9 | −93.07049 |  | 0.0945 |
| VASP | r2scan+rvv10 (spin) | 500 | O16 | 16.382 | 10 | −93.08611 |  | 0.0902 |
| VASP | r2scan+rvv10 (spin) | 600 | O8 | 16.382 | 26 | −46.56329 | −0.103 | 0.0045 |
| VASP | r2scan+rvv10 (spin) | 500 | O8 | 12.975 | 24 | −45.84319 |  | 0.6848 |
| VASP | r2scan+rvv10 (spin) | 500 | O8 | 12.975 | 24 | −46.15198 |  | 0.6853 |
| VASP | r2scan+rvv10 (spin) | 500 | O16 | 12.975 | 22 | −92.15458 |  | 0.7489 |
| VASP | r2scan+rvv10 (spin) | 500 | Al1As1O4 | 8.993 | 24 | −57.46980 |  | 0.1347 |
| VASP | r2scan+rvv10 | 600 | Al1As1O4 | 8.895 | 16 | −57.47299 | 0.060 | 0.0092 |
| VASP | r2scan+rvv10 | 600 | Al1As1O4 | 8.895 | 72 | −57.47618 | 0.079 | 0.0066 |
| VASP | r2scan+rvv10 (spin) | 500 | Al3As3O12 | 13.864 | 7 | −171.60221 |  | 0.0363 |
| VASP | r2scan+rvv10 | 600 | Al3As3O12 | 13.292 | 7 | −171.64884 | −0.010 | 0.0197 |
| VASP | r2scan+rvv10 | 600 | Al3As3O12 | 13.292 | 17 | −171.64887 | 0.006 | 0.0193 |
| VASP | r2scan+rvv10 (spin) | 600 | Al2As2O10 | 14.057 | 20 | −125.56181 | 0.064 | 0.0036 |
